# More states and competing phases in DFT: AlAsXeO5

DFT here is VASP in r²SCAN+rVV10.

S1806, as DFT relaxed it:
P21/m; a 4.944, b 6.263, c 7.735, α 90.0, β 104.1, γ 90.0
Al 2e 0.734 0.250 0.163
As 2e 0.127 0.250 0.901
Xe 2d 0.500 0.000 0.500
O 2e 0.363 0.250 0.100
O 4f 0.154 0.471 0.781
O 2e 0.810 0.250 0.945
O 2e 0.727 0.250 0.416
Al has 5 O at 1.78–1.97 Å; As has 4 O at 1.68–1.69 Å; Xe has 2 O at 2.12 Å.

The relaxation of S1806 on the coarser k-mesh, printed by the script:
step   energy/eV  volume/Å³  force/(eV/Å)  pressure/GPa  cycles
   1  -168.68553    233.046        0.3163         1.562       8
   2  -168.67496    228.391        0.3518         2.118      11
   3  -168.70934    232.412        0.0825         0.204      11
   4  -168.71005    232.059        0.0212        -0.009      11
   5  -168.71043    232.295        0.0147         -0.07      11

VASP's OSZICAR for S1806, on the final 5×4×3 k-mesh:
       N       E                     dE             d eps       ncg     rms          rms(c)
DAV:   1    -0.168723545577E+03   -0.16872E+03   -0.28586E+00  5000   0.154E+01    0.231E+00
DAV:   2    -0.168713955106E+03    0.95905E-02   -0.29340E-01  5904   0.479E+00    0.171E+00
DAV:   3    -0.168712836684E+03    0.11184E-02   -0.43501E-02  5904   0.121E+00    0.948E-01
DAV:   4    -0.168712827404E+03    0.92793E-05   -0.85342E-03  5624   0.116E+00    0.218E-01
DAV:   5    -0.168712066541E+03    0.76086E-03   -0.15880E-03  5688   0.505E-01    0.725E-02
DAV:   6    -0.168712097168E+03   -0.30627E-04   -0.10310E-03  5456   0.201E-01    0.689E-02
DAV:   7    -0.168712097992E+03   -0.82360E-06   -0.77449E-05  5440   0.750E-02    0.389E-02
DAV:   8    -0.168712099494E+03   -0.15021E-05   -0.33281E-05  5288   0.468E-02
   1 F= -.16871210E+03 E0= -.16871210E+03  d E =-.290504E-32

S1785, as DFT relaxed it:
P-1; a 5.002, b 7.273, c 7.300, α 98.4, β 98.0, γ 106.6
Al 2i 0.569 0.700 0.445
As 2i 0.915 0.121 0.736
Xe 2i 0.290 0.688 0.845
O 2i 0.239 0.743 0.383
O 2i 0.576 0.450 0.372
O 2i 0.846 0.124 0.957
O 2i 0.267 0.213 0.749
O 2i 0.807 0.885 0.632
Al has 5 O at 1.78–1.93 Å; As has 4 O at 1.67–1.69 Å; Xe has 2 O at 2.04–2.16 Å.

The relaxation of S1785 on the coarser k-mesh, printed by the script:
step   energy/eV  volume/Å³  force/(eV/Å)  pressure/GPa  cycles
   1  -168.93316    247.474        0.5159         1.547      10
   2  -168.92534    242.536        0.5261         2.028      10
   3  -168.97486    247.316        0.1855         0.141      12
   4  -168.97708    246.665        0.0618        -0.068      10
   5  -168.97875     247.32        0.0209        -0.017      10
   6  -168.97874    247.111        0.0163          0.03      11

VASP's OSZICAR for S1785, on the final 5×4×4 k-mesh:
       N       E                     dE             d eps       ncg     rms          rms(c)
DAV:   1    -0.168990020723E+03   -0.16899E+03   -0.29583E+00  8720   0.163E+01    0.260E+00
DAV:   2    -0.168979358353E+03    0.10662E-01   -0.23678E-01  9848   0.522E+00    0.169E+00
DAV:   3    -0.168978468327E+03    0.89003E-03   -0.35110E-02  9696   0.122E+00    0.968E-01
DAV:   4    -0.168979022788E+03   -0.55446E-03   -0.74951E-03  9472   0.675E-01    0.148E-01
DAV:   5    -0.168978776060E+03    0.24673E-03   -0.10020E-03  9848   0.541E-01    0.753E-02
DAV:   6    -0.168978790217E+03   -0.14156E-04   -0.41434E-04  9400   0.170E-01    0.483E-02
DAV:   7    -0.168978812190E+03   -0.21973E-04   -0.11243E-04  9696   0.674E-02    0.230E-02
DAV:   8    -0.168978820714E+03   -0.85243E-05   -0.57611E-06  5280   0.359E-02    0.679E-03
DAV:   9    -0.168978819168E+03    0.15464E-05   -0.38555E-06  4608   0.152E-02
   1 F= -.16897882E+03 E0= -.16897882E+03  d E =-.976513E-28

AlAsO4, as DFT relaxed it:
Cmmm; a 5.984, b 6.306, c 2.828, α 90.0, β 90.0, γ 90.0
Al 2c 0.500 0.000 0.500
As 2a 0.000 0.000 0.000
O 4g 0.700 0.000 0.000
O 4j 0.500 0.309 0.500
Al has 6 O at 1.85–1.95 Å; As has 6 O at 1.79–1.86 Å.

The relaxation of AlAsO4 on the coarser k-mesh, printed by the script:
step  energy/eV  volume/Å³  force/(eV/Å)  pressure/GPa  cycles
   1  -57.46881     53.956        0.1357        -1.712       9
   2  -57.47553     53.371        0.0091          0.05      10

VASP's OSZICAR for AlAsO4, on the final 8×5×5 k-mesh:
       N       E                     dE             d eps       ncg     rms          rms(c)
DAV:   1    -0.574761716723E+02   -0.57476E+02   -0.13594E+00  5120   0.119E+01    0.152E+00
DAV:   2    -0.574764474054E+02   -0.27573E-03   -0.52222E-02  6272   0.185E+00    0.128E+00
DAV:   3    -0.574760400807E+02    0.40732E-03   -0.34680E-03  5952   0.459E-01    0.633E-01
DAV:   4    -0.574761016496E+02   -0.61569E-04   -0.70404E-04  6464   0.237E-01    0.380E-02
DAV:   5    -0.574761169200E+02   -0.15270E-04   -0.65316E-05  6496   0.915E-02    0.193E-02
DAV:   6    -0.574761257015E+02   -0.87815E-05   -0.51778E-06  6336   0.227E-02    0.124E-02
DAV:   7    -0.574761332037E+02   -0.75022E-05   -0.90753E-07  4720   0.926E-03    0.156E-03
DAV:   8    -0.574761339074E+02   -0.70375E-06   -0.25453E-07  4128   0.680E-03
   1 F= -.57476134E+02 E0= -.57476134E+02  d E =-.253424E-41
